# Searches of neighbouring compositions: RbXeF3

DFT here is VASP in r²SCAN+rVV10. “The potential” is a learned interatomic potential.

RbXe2F5, as DFT relaxed it:
P1; a 4.010, b 8.098, c 20.897, α 88.8, β 90.0, γ 90.0
Rb 0.425 0.699 0.320
Rb 0.925 0.955 0.191
Rb 0.426 0.193 0.331
Rb 0.924 0.448 0.202
Xe 0.931 0.941 0.489
Xe 0.433 0.694 0.665
Xe 0.432 0.720 0.034
Xe 0.932 0.489 0.857
Xe 0.432 0.440 0.494
Xe 0.933 0.192 0.666
Xe 0.932 0.220 0.026
Xe 0.433 0.987 0.856
F 0.434 0.482 0.718
F 0.432 0.908 0.614
F 0.431 0.663 0.450
F 0.933 0.726 0.540
F 0.933 0.701 0.906
F 0.433 0.772 0.809
F 0.433 0.937 0.081
F 0.931 0.004 0.980
F 0.425 0.697 0.190
F 0.925 0.942 0.324
F 0.934 0.979 0.718
F 0.932 0.407 0.616
F 0.930 0.160 0.441
F 0.433 0.219 0.541
F 0.433 0.200 0.904
F 0.933 0.275 0.809
F 0.933 0.437 0.071
F 0.430 0.511 0.982
F 0.926 0.449 0.333
F 0.424 0.203 0.199
Rb has 6 or 7 F at 2.72–3.09 Å; Xe has 2 F at 2.01–2.03 Å.

The relaxation of RbXe2F5 on the coarser k-mesh, printed by the script:
step   energy/eV  volume/Å³  force/(eV/Å)  pressure/GPa  cycles
   1  -344.42107     681.41        0.4232         0.894      14
   2  -344.40728    695.107          0.41         0.539      15
   3  -344.46853    678.778        0.2272          0.46      19
   4  -344.47706    677.969        0.1422        -0.185      23
   5  -344.49243    678.507        0.0367        -0.012      22

VASP's OSZICAR for RbXe2F5, on the final 6×3×1 k-mesh:
       N       E                     dE             d eps       ncg     rms          rms(c)
DAV:   1     0.266922644878E+04    0.26692E+04   -0.12327E+05  3160   0.164E+03
DAV:   2    -0.323933644008E+02   -0.27016E+04   -0.25007E+04  5088   0.806E+02
DAV:   3    -0.456026522253E+03   -0.42363E+03   -0.40931E+03  5056   0.272E+02
DAV:   4    -0.477163942530E+03   -0.21137E+02   -0.20767E+02  5096   0.739E+01
DAV:   5    -0.478237367160E+03   -0.10734E+01   -0.10676E+01  5424   0.130E+01
DAV:   6    -0.478372218975E+03   -0.13485E+00   -0.13471E+00  5864   0.400E+00    0.200E+02
DAV:   7    -0.370554041891E+03    0.10782E+03   -0.51676E+01  4680   0.294E+01    0.416E+01
DAV:   8    -0.364334595948E+03    0.62194E+01   -0.37298E+00  4856   0.105E+01    0.392E+01
DAV:   9    -0.346886677865E+03    0.17448E+02   -0.40536E+01  5192   0.416E+01    0.937E+00
DAV:  10    -0.347440431535E+03   -0.55375E+00   -0.59531E+00  4352   0.955E+00    0.101E+01
DAV:  11    -0.347465558263E+03   -0.25127E-01   -0.22713E-01  5016   0.318E+00    0.102E+01
DAV:  12    -0.346880032157E+03    0.58553E+00   -0.43152E-01  4760   0.547E+00    0.721E+00
DAV:  13    -0.344743650023E+03    0.21364E+01   -0.33802E+00  4984   0.154E+01    0.438E+00
DAV:  14    -0.344879830522E+03   -0.13618E+00   -0.20157E+00  4776   0.511E+00    0.521E+00
DAV:  15    -0.344920328658E+03   -0.40498E-01   -0.88769E-02  5232   0.129E+00    0.689E+00
DAV:  16    -0.344697786540E+03    0.22254E+00   -0.24089E-01  4984   0.371E+00    0.254E+00
DAV:  17    -0.344625643344E+03    0.72143E-01   -0.14261E-01  4800   0.192E+00    0.112E+00
DAV:  18    -0.344629807620E+03   -0.41643E-02   -0.22749E-02  4952   0.912E-01    0.149E+00
DAV:  19    -0.344593248682E+03    0.36559E-01   -0.17161E-02  5360   0.159E+00    0.122E+00
DAV:  20    -0.344550569737E+03    0.42679E-01   -0.42577E-02  5056   0.211E+00    0.259E+00
DAV:  21    -0.344546120451E+03    0.44493E-02   -0.39370E-02  4768   0.121E+00    0.328E+00
DAV:  22    -0.344536275592E+03    0.98449E-02   -0.16059E-02  4784   0.829E-01    0.225E+00
DAV:  23    -0.344524241969E+03    0.12034E-01   -0.10870E-02  5832   0.145E+00    0.106E+00
DAV:  24    -0.344523981902E+03    0.26007E-03   -0.11097E-02  4720   0.528E-01    0.816E-01
DAV:  25    -0.344522605146E+03    0.13768E-02   -0.84265E-04  5088   0.276E-01    0.536E-01
DAV:  26    -0.344521985464E+03    0.61968E-03   -0.34468E-03  5056   0.487E-01    0.194E-01
DAV:  27    -0.344522099262E+03   -0.11380E-03   -0.15492E-03  4672   0.204E-01    0.228E-01
DAV:  28    -0.344521982625E+03    0.11664E-03   -0.16065E-04  5128   0.865E-02    0.262E-01
DAV:  29    -0.344521896473E+03    0.86152E-04   -0.31983E-04  4952   0.159E-01    0.323E-01
DAV:  30    -0.344521727810E+03    0.16866E-03   -0.45242E-04  4888   0.155E-01    0.181E-01
DAV:  31    -0.344521698987E+03    0.28823E-04   -0.21566E-04  4552   0.823E-02    0.781E-02
DAV:  32    -0.344521699971E+03   -0.98393E-06   -0.21687E-05  2552   0.539E-02
   1 F= -.34452170E+03 E0= -.34452170E+03  d E =-.187419E-24

Rb3Xe2F7, as DFT relaxed it:
P1; a 3.946, b 8.069, c 16.311, α 82.2, β 89.9, γ 90.0
Rb 0.216 0.036 0.012
Rb 0.717 0.830 0.849
Rb 0.717 0.739 0.190
Rb 0.216 0.536 0.012
Rb 0.717 0.333 0.835
Rb 0.716 0.242 0.176
Xe 0.722 0.138 0.621
Xe 0.222 0.440 0.394
Xe 0.221 0.632 0.631
Xe 0.723 0.934 0.404
F 0.216 0.486 0.186
F 0.722 0.373 0.561
F 0.724 0.170 0.346
F 0.223 0.210 0.462
F 0.220 0.398 0.692
F 0.716 0.783 0.019
F 0.217 0.080 0.840
F 0.216 0.992 0.185
F 0.222 0.862 0.563
F 0.221 0.674 0.333
F 0.722 0.699 0.464
F 0.721 0.902 0.680
F 0.717 0.288 0.006
F 0.217 0.587 0.839
Rb has 6 or 7 F at 2.74–3.06 Å; Xe has 2 F at 2.01–2.02 Å.

The relaxation of Rb3Xe2F7 on the coarser k-mesh, printed by the script:
step   energy/eV  volume/Å³  force/(eV/Å)  pressure/GPa  cycles
   1  -269.91045    516.008        0.4205         0.672      13
   2   -269.8991    505.746        0.4281         1.103      18
   3  -269.94182    515.455        0.1108         0.084      18
   4  -269.92545     511.81        0.2411        -0.032      19
   5   -269.9458    514.489        0.1246             0      38
   6  -269.94464    513.044        0.1656         0.021       5
   7  -269.94864    514.027        0.0881         0.061      17
   8  -269.94471    514.694        0.1302         0.024      17
   9   -269.9502    514.582        0.0162        -0.033      36

VASP's OSZICAR for Rb3Xe2F7, on the final 6×3×2 k-mesh:
       N       E                     dE             d eps       ncg     rms          rms(c)
DAV:   1    -0.270080651735E+03   -0.27008E+03   -0.44204E+00  7208   0.132E+01    0.751E+00
DAV:   2    -0.270000967866E+03    0.79684E-01   -0.87711E-01  7680   0.904E+00    0.982E+00
DAV:   3    -0.269998170211E+03    0.27977E-02   -0.13048E-01  8056   0.163E+00    0.667E+00
DAV:   4    -0.269991665946E+03    0.65043E-02   -0.22249E-02  9480   0.807E-01    0.374E+00
DAV:   5    -0.269977491574E+03    0.14174E-01   -0.18215E-02  8144   0.896E-01    0.218E+00
DAV:   6    -0.269972073729E+03    0.54178E-02   -0.18793E-02  7624   0.813E-01    0.101E+00
DAV:   7    -0.269970980629E+03    0.10931E-02   -0.52496E-03  7920   0.439E-01    0.310E-01
DAV:   8    -0.269970328117E+03    0.65251E-03   -0.10422E-03  7912   0.193E-01    0.489E-01
DAV:   9    -0.269970082020E+03    0.24610E-03   -0.36611E-04  8136   0.105E-01    0.517E-01
DAV:  10    -0.269970046447E+03    0.35573E-04   -0.15429E-04  7672   0.977E-02    0.306E-01
DAV:  11    -0.269969938617E+03    0.10783E-03   -0.15336E-04  7672   0.102E-01    0.292E-01
DAV:  12    -0.269969922977E+03    0.15641E-04   -0.66377E-05  6512   0.456E-02    0.220E-01
DAV:  13    -0.269969918523E+03    0.44539E-05   -0.33371E-05  5416   0.439E-02
   1 F= -.26996992E+03 E0= -.26996992E+03  d E =-.869650E-16

RbXe3F7, as DFT relaxed it:
Ama2; a 9.637, b 9.716, c 10.448, α 90.0, β 90.0, γ 90.0
Rb 4a 0.000 0.000 0.922
Xe 4b 0.250 0.781 0.649
Xe 4a 0.000 0.000 0.392
Xe 4b 0.250 0.252 0.643
F 8c 0.451 0.311 0.614
F 4b 0.250 0.839 0.835
F 4b 0.750 0.282 0.464
F 4b 0.250 0.953 0.079
F 8c 0.125 0.096 0.701
Rb has 10 F at 2.76–3.24 Å; Xe has 2 to 12 F at 2.02–4.13 Å.

The relaxation of RbXe3F7 on the coarser k-mesh, printed by the script:
step   energy/eV  volume/Å³  force/(eV/Å)  pressure/GPa  cycles
   1  -235.27129    488.148        0.3427         0.968      12
   2  -235.26443    497.972        0.3534         0.673      12
   3  -235.29686    492.077        0.1544         0.055      16
   4  -235.31321    489.705        0.0802        -0.353      10
   5  -235.31392    483.614        0.0419         0.168      13
   6  -235.31783    487.098         0.039         0.167      19
   7  -235.31944    489.132        0.0188         0.027      15

VASP's OSZICAR for RbXe3F7, on the final 3×3×3 k-mesh:
       N       E                     dE             d eps       ncg     rms          rms(c)
DAV:   1    -0.235397405092E+03   -0.23540E+03   -0.40707E+00  2560   0.101E+01    0.801E+00
DAV:   2    -0.235337305382E+03    0.60100E-01   -0.53932E-01  2920   0.596E+00    0.229E+00
DAV:   3    -0.235330784652E+03    0.65207E-02   -0.56555E-02  3008   0.111E+00    0.138E+00
DAV:   4    -0.235324231467E+03    0.65532E-02   -0.14372E-02  3192   0.614E-01    0.298E+00
DAV:   5    -0.235321080211E+03    0.31513E-02   -0.11543E-02  2840   0.754E-01    0.253E-01
DAV:   6    -0.235320328312E+03    0.75190E-03   -0.34372E-03  2968   0.592E-01    0.427E-01
DAV:   7    -0.235320107860E+03    0.22045E-03   -0.83244E-04  2952   0.164E-01    0.367E-01
DAV:   8    -0.235320065803E+03    0.42057E-04   -0.28667E-04  3304   0.109E-01    0.438E-01
DAV:   9    -0.235320037916E+03    0.27886E-04   -0.87702E-05  2752   0.981E-02    0.237E-01
DAV:  10    -0.235320041779E+03   -0.38633E-05   -0.33107E-05  1928   0.289E-02
   1 F= -.23532004E+03 E0= -.23532004E+03  d E =-.579535E-24

Rb2XeF4, as DFT relaxed it:
P-1; a 6.810, b 7.001, c 13.335, α 90.5, β 93.0, γ 106.8
Rb 2i 0.277 0.013 0.714
Rb 2i 0.777 0.513 0.714
Rb 2i 0.242 0.998 0.427
Rb 2i 0.742 0.497 0.427
Xe 2i 0.214 0.987 0.107
Xe 2i 0.714 0.486 0.107
F 2i 0.814 0.734 0.898
F 2i 0.761 0.294 0.892
F 2i 0.261 0.795 0.892
F 2i 0.314 0.234 0.898
F 2i 0.990 0.245 0.422
F 2i 0.490 0.745 0.422
F 2i 0.024 0.259 0.709
F 2i 0.477 0.241 0.290
Rb has 6 F at 2.74–2.88 Å; Xe has 2 F at 2.02 Å.

The relaxation of Rb2XeF4 on the coarser k-mesh, printed by the script:
step   energy/eV  volume/Å³  force/(eV/Å)  pressure/GPa  cycles
   1   -318.6161    608.648        0.3759         0.525      12
   2  -318.60067    596.548        0.3851         1.006      17
   3  -318.65007    607.696        0.0926          0.11      13
   4  -318.64885    607.633        0.0406        -0.033      18
   5  -318.65245    607.741        0.0282        -0.055      17

VASP's OSZICAR for Rb2XeF4, on the final 4×4×2 k-mesh:
       N       E                     dE             d eps       ncg     rms          rms(c)
DAV:   1    -0.318746500978E+03   -0.31875E+03   -0.54108E+00  7460   0.125E+01    0.441E+01
DAV:   2    -0.318640506186E+03    0.10599E+00   -0.56519E-01  8832   0.498E+00    0.944E+00
DAV:   3    -0.318670117869E+03   -0.29612E-01   -0.39609E-01 10064   0.155E+00    0.186E+01
DAV:   4    -0.318664768209E+03    0.53497E-02   -0.18473E-02  9168   0.754E-01    0.118E+01
DAV:   5    -0.318681410667E+03   -0.16642E-01   -0.19066E-01 10304   0.935E-01    0.327E+01
DAV:   6    -0.318663727643E+03    0.17683E-01   -0.72884E-02 10376   0.613E-01    0.867E+00
DAV:   7    -0.318662824144E+03    0.90350E-03   -0.97433E-03 10648   0.399E-01    0.256E+00
DAV:   8    -0.318662835168E+03   -0.11024E-04   -0.23208E-03 10160   0.164E-01    0.181E-01
DAV:   9    -0.318662836980E+03   -0.18121E-05   -0.45511E-04 10016   0.814E-02    0.827E-01
DAV:  10    -0.318662811476E+03    0.25504E-04   -0.56238E-05  5856   0.399E-02    0.381E-01
DAV:  11    -0.318662798072E+03    0.13405E-04   -0.93467E-05  7288   0.328E-02    0.330E-01
DAV:  12    -0.318662787689E+03    0.10383E-04   -0.13094E-05  5016   0.204E-02    0.213E-01
DAV:  13    -0.318662782295E+03    0.53934E-05   -0.22988E-05  5528   0.206E-02
   1 F= -.31866278E+03 E0= -.31866278E+03  d E =-.145663E-22

The lowest states of the two searches for Rb2Xe3F8, in the potential:
group  atoms  Å³/atom  meV/atom
P-1       26    22.19       0.0
P-1       26    22.18       0.0
C2/m      13    22.12       0.6
P1        13    22.12       0.6
P1        13    22.10       0.7
Amm2      26    21.73       1.5
P1        26    22.27       2.2
P1        26    22.26       2.2
P1        39    22.17       2.2
P-1       13    21.72       2.6
P-1       13    21.73       2.6
Fmm2      13    21.33       3.2

The lowest of them:
P-1; a 4.382, b 10.840, c 12.606, α 102.1, β 99.4, γ 91.0
Rb 2i 0.777 0.645 0.068
Rb 2i 0.792 0.140 0.075
Xe 2i 0.928 0.722 0.500
Xe 2i 0.382 0.940 0.271
Xe 2i 0.622 0.559 0.739
F 2i 0.213 0.608 0.933
F 2i 0.769 0.887 0.052
F 2i 0.602 0.848 0.500
F 2i 0.183 0.606 0.260
F 2i 0.426 0.723 0.734
F 2i 0.699 0.810 0.271
F 2i 0.749 0.406 0.501
F 2i 0.067 0.071 0.275
Rb has 6 F at 2.68–2.88 Å; Xe has 2 F at 1.99–2.00 Å.

The lowest states of the two searches for Rb3Xe2F7, in the potential:
group  atoms  Å³/atom  meV/atom
P2        24    21.50       0.0
P1        24    21.93       5.9
P1        24    21.99       6.1
P1        48    21.97       7.8
P1        48    21.91       7.9
P1        48    22.01       8.1
C2        12    21.21      11.4
P1        12    21.68      14.1
P1        24    21.72      14.3
P1        12    21.63      14.4
C2        12    21.73      15.3
P1        24    21.86      20.8

The lowest of them:
P1; a 3.931, b 8.034, c 16.509, α 98.3, β 90.1, γ 90.0
Rb 0.779 0.965 0.012
Rb 0.278 0.167 0.850
Rb 0.279 0.265 0.188
Rb 0.779 0.465 0.012
Rb 0.279 0.664 0.837
Rb 0.279 0.762 0.175
Xe 0.284 0.861 0.621
Xe 0.782 0.561 0.395
Xe 0.783 0.366 0.630
Xe 0.282 0.066 0.404
F 0.779 0.519 0.184
F 0.283 0.627 0.561
F 0.282 0.832 0.344
F 0.783 0.790 0.462
F 0.783 0.598 0.692
F 0.279 0.217 0.018
F 0.779 0.917 0.842
F 0.779 0.012 0.182
F 0.783 0.137 0.563
F 0.781 0.329 0.332
F 0.282 0.300 0.464
F 0.284 0.094 0.680
F 0.279 0.713 0.007
F 0.779 0.410 0.841
Rb has 6 or 7 F at 2.75–3.10 Å; Xe has 2 F at 1.99–2.00 Å.

The lowest states of the two searches for RbXe2F5, in the potential:
group  atoms  Å³/atom  meV/atom
P1        32    21.29       0.0
Cm        48    21.45       3.0
P1        32    21.61       4.5
P1        48    21.48       4.8
P1        48    21.43       5.1
P1        48    21.51       5.4
P-1       16    21.59      17.9
P1        32    22.59      18.4
P1        16    21.58      19.5
P1        16    22.27      19.6
P1        16    22.92      20.6
P1        16    22.75      20.8

The lowest of them:
P1; a 3.983, b 8.067, c 21.208, α 89.1, β 89.8, γ 90.0
Rb 0.430 0.690 0.320
Rb 0.932 0.947 0.193
Rb 0.429 0.185 0.330
Rb 0.932 0.441 0.202
Xe 0.928 0.941 0.490
Xe 0.425 0.705 0.665
Xe 0.432 0.718 0.033
Xe 0.936 0.492 0.857
Xe 0.428 0.441 0.494
Xe 0.925 0.203 0.667
Xe 0.931 0.217 0.026
Xe 0.436 0.990 0.856
F 0.424 0.495 0.717
F 0.426 0.916 0.615
F 0.430 0.660 0.450
F 0.928 0.730 0.541
F 0.935 0.703 0.905
F 0.437 0.779 0.808
F 0.430 0.930 0.080
F 0.932 0.003 0.980
F 0.432 0.690 0.191
F 0.930 0.934 0.323
F 0.925 0.994 0.719
F 0.925 0.414 0.615
F 0.929 0.155 0.442
F 0.427 0.223 0.540
F 0.435 0.200 0.905
F 0.937 0.281 0.809
F 0.931 0.430 0.072
F 0.433 0.511 0.982
F 0.930 0.440 0.330
F 0.432 0.194 0.200
Rb has 6 or 7 F at 2.72–3.12 Å; Xe has 2 F at 1.99–2.00 Å.

The lowest states of the two searches for Rb2XeF4, in the potential:
group  atoms  Å³/atom  meV/atom
P-1       28    21.74       0.0
P-1       14    21.81       0.2
P21       14    21.75       1.5
Pmmn      14    20.98      12.2
C2/m       7    22.11      13.2
C2/m       7    22.11      13.2
P-1       21    21.14      14.1
Cmc21     14    21.09      14.2
C2/m      14    21.30      17.0
P1        14    21.84      17.4
P-1       14    22.28      17.5
Cmce      14    22.08      17.6

The lowest of them:
P1; a 6.840, b 6.943, c 13.409, α 90.6, β 93.1, γ 106.7
Rb 0.492 0.442 0.714
Rb 0.992 0.942 0.714
Rb 0.438 0.916 0.286
Rb 0.938 0.415 0.286
Rb 0.456 0.425 0.428
Rb 0.956 0.925 0.428
Rb 0.473 0.932 0.572
Rb 0.973 0.432 0.572
Xe 0.426 0.414 0.108
Xe 0.927 0.913 0.108
Xe 0.001 0.443 0.892
Xe 0.501 0.944 0.892
F 0.028 0.164 0.898
F 0.977 0.722 0.891
F 0.478 0.224 0.891
F 0.527 0.665 0.898
F 0.401 0.693 0.102
F 0.450 0.134 0.109
F 0.952 0.633 0.109
F 0.899 0.192 0.102
F 0.204 0.674 0.421
F 0.704 0.173 0.422
F 0.725 0.684 0.578
F 0.225 0.184 0.579
F 0.239 0.689 0.708
F 0.190 0.168 0.292
F 0.690 0.668 0.292
F 0.739 0.189 0.708
Rb has 6 F at 2.74–2.88 Å; Xe has 2 F at 2.00 Å.

The lowest states of the two searches for RbXe3F7, in the potential:
group  atoms  Å³/atom  meV/atom
Ama2      22    22.19       0.0
Ama2      22    22.19       0.0
P1        22    22.13       1.2
P1        22    22.16       1.6
Cc        22    22.33       3.4
P1        22    22.34       3.4
P1        22    22.88       5.3
P1        22    21.51       5.9
P21       22    21.50       6.1
P21       22    21.14       7.0
P1        22    21.59       7.1
P1        11    21.74       7.2

The lowest of them:
Ama2; a 9.574, b 9.752, c 10.456, α 90.0, β 90.0, γ 90.0
Rb 4a 0.000 0.000 0.922
Xe 4b 0.250 0.782 0.649
Xe 4a 0.000 0.000 0.391
Xe 4b 0.250 0.253 0.643
F 8c 0.449 0.309 0.610
F 4b 0.250 0.836 0.835
F 4b 0.750 0.277 0.465
F 4b 0.250 0.951 0.082
F 8c 0.125 0.099 0.703
Rb has 10 F at 2.75–3.26 Å; Xe has 2 to 12 F at 2.00–4.10 Å.

The lowest states of the two searches for Rb3XeF5, in the potential:
group  atoms  Å³/atom  meV/atom
P-1       54    21.69       0.0
P1        54    21.84       1.5
P1        54    21.93       4.5
P1        36    22.19       4.5
P1        54    21.97       4.5
P-1       18    21.71       4.7
P1        54    22.22       5.1
P21       18    21.71       5.8
P21       18    21.91       6.9
P-1       18    22.82      14.3
P-1       18    21.52      14.5
P1        18    21.91      16.5

The lowest of them:
P-1; a 3.904, b 12.093, c 25.261, α 100.8, β 90.4, γ 90.8
Rb 2i 0.753 0.438 0.056
Rb 2i 0.258 0.316 0.168
Rb 2i 0.765 0.526 0.278
Rb 2i 0.753 0.105 0.056
Rb 2i 0.260 0.984 0.171
Rb 2i 0.753 0.196 0.282
Rb 2i 0.220 0.143 0.718
Rb 2i 0.740 0.350 0.832
Rb 2i 0.247 0.227 0.943
Xe 2i 0.216 0.404 0.423
Xe 2i 0.487 0.058 0.417
Xe 2i 0.160 0.261 0.569
F 2i 0.164 0.252 0.377
F 2i 0.759 0.482 0.167
F 2i 0.262 0.363 0.280
F 2i 0.263 0.556 0.470
F 2i 0.253 0.271 0.056
F 2i 0.338 0.905 0.379
F 2i 0.759 0.150 0.170
F 2i 0.269 0.028 0.283
F 2i 0.641 0.209 0.457
F 2i 0.253 0.939 0.057
F 2i 0.240 0.183 0.830
F 2i 0.266 0.415 0.610
F 2i 0.730 0.309 0.720
F 2i 0.747 0.394 0.944
F 2i 0.059 0.107 0.528
Rb has 6 or 7 F at 2.74–3.23 Å; Xe has 2 F at 1.99–2.00 Å.
